# Powder patterns and thermal motion: K2Rb2AgHgAs6S18, polymorph S37

DFT here is VASP in r²SCAN+rVV10.

The nominal charges in K2Rb2AgHgAs6S18 are K +1, Rb +1, Ag +1, Hg +1, As +5 and S -2.

Conventional cell of polymorph S37 at 300 K, from DFT's static cell and the learned potential's expansion by zero-point and thermal motion together
| Space group | a (Å) | b | c | α (°) | β | γ |
| --- | --- | --- | --- | --- | --- | --- |
| P1 | 7.077 | 15.145 | 15.712 | 94.6 | 92.6 | 99.8 |

Its highest X-ray peaks from 2θ = 3.1° to 70°, simulated for a wavelength of 1.5406 Å and lines 0.12° wide, each given by the reflection that adds the most at its top, and how far the learned potential's own cell would shift that
| h k l | d (Å) | 2θ (°) | Peak's height (highest = 100) | Shift in 2θ (°) |
| --- | --- | --- | --- | --- |
| 0 0 1 | 15.634 | 5.65 | 100 | −0.02 |
| 1 0 −1 | 6.507 | 13.60 | 70 | 0.14 |
| 0 2 −4 | 3.593 | 24.76 | 46 | −0.03 |
| 2 −1 0 | 3.528 | 25.22 | 50 | 0.33 |
| 1 −5 1 | 2.907 | 30.73 | 62 | 0.21 |
| 2 2 1 | 2.863 | 31.21 | 52 | 0.35 |

Mean square displacements in S37 at 300 K, in the learned potential (Å²)
| S | K | As | Rb | Ag | Hg |
| --- | --- | --- | --- | --- | --- |
| 0.0352 | 0.0459 | 0.0287 | 0.0473 | 0.0739 | 0.0401 |

Limits and warnings
Texture, absorption, anomalous scattering and diffuse scattering are left out.
Neutrons are strongly absorbed by natural Hg, and that absorption is left out.
In S37 41% of the rms force at 300 K isn't harmonic, so its values at that temperature and above are rough.
For Ag in S37 44% of the rms force isn't harmonic at 100 K, so that element's motion is rough from there.
No separate long-range electric term is added to the phonons, so the splitting of longitudinal from transverse optical modes is missing at Γ and rough near it.
